# Phonons of PrHfF7 in DFT: TbPrHf2F14

Calculated with VASP (r²SCAN+rVV10) and phonopy.

## The displacements

| Run | Atom | Displacement (Å) | Energy above the undisplaced cell (meV) | Restoring force over displacement (eV/Å²) | Electronic steps |
| --- | --- | --- | --- | --- | --- |
| 1 | F 1 | −0.0082 −0.0105 −0.0150 | 1.54 | 3.976 | 8 |
| 2 | F 1 | 0.0082 −0.0105 0.0150 | 3.17 | 11.712 | 9 |
| 3 | F 1 | −0.0200 0.0000 −0.0001 | 1.46 | 3.653 | 9 |
| 4 | F 9 | −0.0082 −0.0105 −0.0150 | 1.26 | 2.449 | 9 |
| 5 | F 9 | 0.0082 −0.0105 0.0150 | 3.23 | 11.530 | 9 |
| 6 | F 9 | −0.0200 0.0000 −0.0001 | 3.38 | 12.914 | 9 |
| 7 | F 17 | −0.0082 −0.0105 −0.0150 | 3.07 | 11.302 | 8 |
| 8 | F 17 | 0.0082 −0.0105 0.0150 | 1.22 | 2.028 | 9 |
| 9 | F 17 | −0.0200 0.0000 −0.0001 | 2.84 | 9.867 | 9 |
| 10 | F 25 | −0.0082 −0.0105 −0.0150 | 1.37 | 2.631 | 8 |
| 11 | F 25 | 0.0082 −0.0105 0.0150 | 2.47 | 9.477 | 9 |
| 12 | F 25 | −0.0200 0.0000 −0.0001 | 3.10 | 11.224 | 9 |
| 13 | F 33 | −0.0082 −0.0105 −0.0150 | 3.36 | 12.583 | 9 |
| 14 | F 33 | 0.0082 −0.0105 0.0150 | 3.02 | 11.201 | 9 |
| 15 | F 33 | −0.0200 0.0000 −0.0001 | 1.24 | 2.267 | 9 |
| 16 | F 41 | −0.0082 −0.0105 −0.0150 | 2.79 | 9.945 | 8 |
| 17 | F 41 | 0.0082 −0.0105 0.0150 | 2.83 | 9.864 | 9 |
| 18 | F 41 | −0.0200 0.0000 −0.0001 | 1.67 | 3.958 | 9 |
| 19 | F 49 | −0.0082 −0.0105 −0.0150 | 2.80 | 9.331 | 9 |
| 20 | F 49 | 0.0082 −0.0105 0.0150 | 1.14 | 2.146 | 9 |
| 21 | F 49 | −0.0200 0.0000 −0.0001 | 2.66 | 9.352 | 9 |
| 22 | Pr 57 | −0.0082 −0.0105 −0.0150 | 4.25 | 16.865 | 9 |
| 23 | Pr 57 | 0.0082 −0.0105 0.0150 | 4.33 | 17.445 | 9 |
| 24 | Pr 57 | −0.0200 0.0000 −0.0001 | 4.01 | 16.035 | 9 |
| 25 | Hf 65 | −0.0082 −0.0105 −0.0150 | 7.25 | 32.530 | 9 |
| 26 | Hf 65 | 0.0082 −0.0105 0.0150 | 7.26 | 31.770 | 9 |
| 27 | Hf 65 | −0.0200 0.0000 −0.0001 | 7.57 | 32.897 | 9 |
| 28 | F 1 | 0.0082 0.0105 0.0150 | 1.66 | 3.909 | 9 |
| 29 | F 1 | −0.0082 0.0105 −0.0150 | 3.19 | 11.910 | 9 |
| 30 | F 1 | 0.0200 0.0000 0.0001 | 1.63 | 3.641 | 9 |
| 31 | F 9 | 0.0082 0.0105 0.0150 | 1.37 | 2.467 | 9 |
| 32 | F 9 | −0.0082 0.0105 −0.0150 | 3.04 | 11.617 | 9 |
| 33 | F 9 | 0.0200 0.0000 0.0001 | 3.33 | 12.381 | 8 |
| 34 | F 17 | 0.0082 0.0105 0.0150 | 3.03 | 11.029 | 9 |
| 35 | F 17 | −0.0082 0.0105 −0.0150 | 1.23 | 1.988 | 9 |
| 36 | F 17 | 0.0200 0.0000 0.0001 | 2.69 | 9.634 | 9 |
| 37 | F 25 | 0.0082 0.0105 0.0150 | 1.23 | 2.556 | 8 |
| 38 | F 25 | −0.0082 0.0105 −0.0150 | 2.84 | 9.082 | 8 |
| 39 | F 25 | 0.0200 0.0000 0.0001 | 3.11 | 11.880 | 9 |
| 40 | F 33 | 0.0082 0.0105 0.0150 | 3.18 | 12.079 | 9 |
| 41 | F 33 | −0.0082 0.0105 −0.0150 | 3.13 | 11.568 | 9 |
| 42 | F 33 | 0.0200 0.0000 0.0001 | 1.29 | 2.262 | 8 |
| 43 | F 41 | 0.0082 0.0105 0.0150 | 2.92 | 10.387 | 9 |
| 44 | F 41 | −0.0082 0.0105 −0.0150 | 2.68 | 9.452 | 8 |
| 45 | F 41 | 0.0200 0.0000 0.0001 | 1.57 | 4.092 | 9 |
| 46 | F 49 | 0.0082 0.0105 0.0150 | 2.63 | 9.765 | 9 |
| 47 | F 49 | −0.0082 0.0105 −0.0150 | 1.34 | 2.173 | 9 |
| 48 | F 49 | 0.0200 0.0000 0.0001 | 2.69 | 9.401 | 9 |
| 49 | Pr 57 | 0.0082 0.0105 0.0150 | 4.15 | 16.987 | 8 |
| 50 | Pr 57 | −0.0082 0.0105 −0.0150 | 4.23 | 17.208 | 9 |
| 51 | Pr 57 | 0.0200 0.0000 0.0001 | 4.01 | 15.910 | 9 |
| 52 | Hf 65 | 0.0082 0.0105 0.0150 | 7.42 | 32.693 | 8 |
| 53 | Hf 65 | −0.0082 0.0105 −0.0150 | 7.09 | 31.840 | 9 |
| 54 | Hf 65 | 0.0200 0.0000 0.0001 | 7.19 | 32.702 | 9 |

## The run that the report quotes

```
DAV:   3    -0.107600333847E+04    0.21712E-01   -0.47080E-01  1112   0.203E+00    0.571E+00
DAV:   4    -0.107598948332E+04    0.13855E-01   -0.10916E-01  1080   0.140E+00    0.250E+00
DAV:   5    -0.107598871501E+04    0.76831E-03   -0.97050E-03  1128   0.378E-01    0.198E+00
DAV:   6    -0.107598855939E+04    0.15562E-03   -0.89765E-04  1128   0.126E-01    0.257E-01
DAV:   7    -0.107598854156E+04    0.17837E-04   -0.92089E-05  1272   0.340E-02    0.341E-02
DAV:   8    -0.107598853872E+04    0.28327E-05   -0.70460E-06   704   0.131E-02    0.667E-03
DAV:   9    -0.107598853795E+04    0.76863E-06   -0.24827E-06   560   0.646E-03
   1 F= -.10759885E+04 E0= -.10759885E+04  d E =-.902142E-13
```

```
  FREE ENERGIE OF THE ION-ELECTRON SYSTEM (eV)
  ---------------------------------------------------
  free  energy   TOTEN  =     -1075.98853795 eV

  energy  without entropy=    -1075.98853795  energy(sigma->0) =    -1075.98853795
 POSITION                                       TOTAL-FORCE (eV/Angst)
 -----------------------------------------------------------------------------------
     -9.03121    -10.68647      0.26552         0.002710     -0.006689     -0.017477
     -9.03121     -4.94286      0.26552        -0.005766      0.003180     -0.005780
     -2.75380    -10.68647      0.28480         0.007788     -0.002766      0.014141
     -2.75380     -4.94286      0.28480        -0.003457     -0.008440      0.005576
     -3.52361     -2.07105     -0.30407         0.007642      0.002659      0.008554
     -3.52361     -7.81466     -0.30407         0.007970     -0.001969      0.005661
     -9.80102     -2.07105     -0.32334         0.002774     -0.009104     -0.007215
     -9.80102     -7.81466     -0.32334         0.005460     -0.000050     -0.013804
     -5.48000     -2.52006     -2.28664         0.002694     -0.000742     -0.008742
     -5.48000     -8.26367     -2.28664         0.002747      0.001545     -0.006056
    -11.75741     -2.52006     -2.30592        -0.000124      0.002452     -0.003278
    -11.75741     -8.26367     -2.30592        -0.003147      0.003382     -0.004678
    -11.57139     -5.39187     -5.97426         0.014129      0.006723      0.006097
     -7.07482     -5.39187      2.24810         0.009301      0.008367      0.007074
     -5.29398     -5.39187     -5.95498        -0.152402     -0.111977      0.014295
     -0.79741     -5.39187      2.26737        -0.009652     -0.008593      0.004762
     -5.59900     -5.51513     -2.15996         0.003714      0.002895     -0.006207
     -1.10243     -5.51513      6.06240         0.004240      0.000860     -0.003310
    -11.87641     -5.51513     -2.17923         0.001422     -0.000303     -0.000232
     -7.37984     -5.51513      6.04312        -0.000759     -0.000551     -0.001445
     -6.95582     -8.38694      2.12141         0.011891     -0.004809      0.002234
     -6.95582     -2.64333      2.12141         0.006540     -0.005886      0.002980
     -0.67841     -8.38694      2.14068        -0.133347      0.116223     -0.004516
     -0.67841     -2.64333      2.14068        -0.013081      0.011610      0.001041
     -2.27740     -5.72027     -2.34623        -0.001215     -0.006625      0.013772
      2.21917     -5.72027      5.87612        -0.002589     -0.002862      0.012391
     -8.55481     -5.72027     -2.36550         0.007087     -0.008088      0.004585
     -4.05824     -5.72027      5.85685         0.008688     -0.011644      0.003620
    -10.27742     -8.59207      2.30769        -0.153562     -0.102944     -0.022433
    -10.27742     -2.84846      2.30769        -0.010249     -0.017475     -0.006295
     -4.00001     -8.59207      2.32696         0.013646     -0.002922     -0.008045
     -4.00001     -2.84846      2.32696         0.007796      0.000041     -0.009768
     -3.87700     -4.02250     -3.95798        -0.023634      0.001979      0.010999
      0.61956     -4.02250      4.26437        -0.003586      0.002171      0.007123
    -10.15441     -4.02250     -3.97726         0.003122      0.002011      0.001070
     -5.65785     -4.02250      4.24510         0.001090      0.002048     -0.001406
     -8.67782     -6.89431      3.91944         0.003825      0.007237      0.010875
    -13.17438     -6.89431     -4.30292         0.004126     -0.002445      0.010531
     -2.40041     -6.89431      3.93871         0.005261     -0.002551     -0.016249
     -6.89697     -6.89431     -4.28364         0.006199      0.008139     -0.018778
    -11.72866     -9.87240      0.24134        -0.022746      0.000889      0.013794
    -11.72866     -4.12878      0.24134        -0.000190      0.000624     -0.003423
     -5.45125     -9.87240      0.26061         0.008789      0.000391     -0.007994
     -5.45125     -4.12878      0.26061         0.005948      0.000585     -0.008407
     -0.82616     -1.25698     -0.27989        -0.008136      0.004451      0.021859
     -0.82616     -7.00059     -0.27989        -0.007308     -0.004173      0.022822
     -7.10357     -1.25698     -0.29916         0.003051     -0.000813     -0.006040
     -7.10357     -7.00059     -0.29916         0.002979      0.001188     -0.006168
     -1.90449     -2.81781     -2.36891        -0.004249      0.000384      0.013519
     -1.90449     -8.56142     -2.36891        -0.004923     -0.003698      0.010900
     -8.18190     -2.81781     -2.38818         0.003388      0.000752      0.003321
     -8.18190     -8.56142     -2.38818         0.005398      0.004756      0.002843
    -15.14690     -5.68961     -5.89199        -0.084974      0.090990     -0.021555
    -10.65033     -5.68961      2.33036        -0.009243      0.011828     -0.005797
     -8.86949     -5.68961     -5.87272         0.013306     -0.005991     -0.008388
     -4.37292     -5.68961      2.34963         0.009589     -0.006798     -0.009334
     -3.80809     -4.01971     -1.53874         0.008823      0.002695     -0.003440
     -3.80809     -9.76333     -1.53874        -0.006441      0.005710     -0.014099
    -10.08550     -4.01971     -1.55801        -0.003290      0.005852      0.008202
    -10.08550     -9.76333     -1.55801         0.003375      0.004534      0.032115
     -8.74673     -6.89152      1.50019        -0.038861     -0.045022      0.017265
     -8.74673     -1.14791      1.50019        -0.041030      0.044275      0.013907
     -2.46932     -6.89152      1.51946        -0.035943      0.046422     -0.016376
     -2.46932     -1.14791      1.51946        -0.042381     -0.045401     -0.021490
      0.68727     -9.82844      2.27845         0.666941      0.016413     -0.014844
      0.70727     -4.08483      2.27851         0.042684     -0.000049     -0.013774
     -5.57014     -9.82844      2.25924        -0.034486      0.001577     -0.007339
     -5.57014     -4.08483      2.25924        -0.013264      0.001041     -0.005343
     -8.76553     -6.95664      5.90530        -0.001934     -0.006847     -0.020572
    -13.26209     -6.95664     -2.31705        -0.001930      0.008316     -0.020210
     -2.48812     -6.95664      5.92457        -0.024097      0.008988      0.035110
     -6.98468     -6.95664     -2.29778        -0.024138     -0.007958      0.037269
 -----------------------------------------------------------------------------------
    total drift:                               -0.001558      0.004883      0.000266
```

## Frequencies at the wave vectors that the supercell holds, in THz

(0.500, 0.500, 0.000): 0.83 0.83 1.58 1.58 1.73 1.73 2.26 2.26 3.09 3.09 3.46 3.46 3.85 3.85 4.03 4.03 4.13 4.13 4.52 4.52 4.59 4.59 4.91 4.91 5.53 5.53 6.10 6.10 6.32 6.32 6.76 6.76 7.46 7.46 7.84 7.84 8.19 8.19 8.69 8.69 12.32 12.32 14.40 14.40 14.69 14.69 14.98 14.98 15.44 15.44 17.79 17.79 19.31 19.31

(0.000, 0.500, 0.500): 1.22 1.45 2.14 2.16 2.26 2.32 2.36 2.64 2.93 2.95 3.12 3.29 3.36 3.56 3.59 3.71 4.30 4.34 4.44 4.57 4.77 4.87 5.15 5.40 5.51 5.63 5.77 6.22 6.39 6.67 6.70 7.03 7.19 7.41 7.41 7.50 7.95 8.17 8.45 8.85 11.66 12.49 14.22 14.27 14.65 14.68 15.21 15.31 15.63 15.70 18.36 18.52 19.44 19.51

(0.500, 0.000, 0.500): 2.04 2.04 2.32 2.32 2.58 2.58 2.76 2.76 2.99 2.99 3.06 3.06 3.48 3.48 3.97 3.97 4.22 4.22 4.41 4.41 4.65 4.65 5.35 5.35 5.56 5.56 6.18 6.18 6.48 6.48 6.76 6.76 7.07 7.07 7.57 7.57 8.15 8.15 8.56 8.56 12.14 12.14 14.20 14.20 14.69 14.69 15.39 15.39 15.69 15.69 18.27 18.27 19.37 19.37

Further known sources of error: the phonons' missing dipole–dipole term.
